# Self-consistent phonons for ZrO2: ZrBClO3

Its self-consistent runs, the preliminary ones and those for corrections included. Energies and band edges depend on the cutoff and k-points, and different programs and functionals share no zero. A gap that is reported also takes in k-points off these meshes
| Program | Functional | Cutoff (eV) | Cell | Å³/atom | k-points | Energy (eV) | Band edges on its mesh (eV) | Pressure (GPa) | Largest force (eV/Å) |
| --- | --- | --- | --- | --- | --- | --- | --- | --- | --- |
| Our DFT code | r2scan+rvv10 | 500 | Zr4O8 | 11.695 | 26 | −21345.07428 | 10.1849 14.3370 | −0.146 | 0.0120 |
| Our DFT code | r2scan+rvv10 | 500 | Zr4O8 | 11.687 | 26 | −21345.07439 | 10.1931 14.3471 | 0.016 | 0.0040 |
| Our DFT code | r2scan+rvv10 | 500 | Zr4O8 | 11.687 | 87 | −21345.07437 | 10.1932 14.3471 | 0.016 | 0.0040 |
| Our DFT code | r2scan+rvv10 | 500 | Zr4O8 | 11.687 | 16 | −21345.07437 | 10.1113 14.4380 | 0.016 | 0.0071 |
| Our DFT code | r2scan+rvv10 | 500 | Zr16O32 | 11.892 | 4 | −85375.19517 | 10.0382 14.1166 | −0.205 | 5.2371 |
| Our DFT code | r2scan+rvv10 | 500 | Zr16O32 | 11.892 | 4 | −85376.48553 | 10.0889 14.0722 | −2.006 | 3.5649 |
| Our DFT code | r2scan+rvv10 | 500 | Zr16O32 | 11.892 | 4 | −85375.97127 | 10.0171 14.0338 | −0.604 | 3.7892 |
| Our DFT code | r2scan+rvv10 | 500 | Zr16O32 | 11.892 | 4 | −85376.45084 | 9.9748 14.0938 | −0.839 | 3.9523 |
| Our DFT code | r2scan+rvv10 | 500 | Zr16O32 | 11.892 | 4 | −85375.71671 | 10.1613 13.9725 | 0.295 | 4.3735 |
| Our DFT code | r2scan+rvv10 | 500 | Zr16O32 | 11.892 | 4 | −85376.26285 | 9.9269 14.0293 | −0.604 | 4.8412 |
| Our DFT code | r2scan+rvv10 | 500 | Zr16O32 | 11.892 | 4 | −85375.42114 | 10.0471 13.9374 | −2.424 | 3.8097 |
| Our DFT code | r2scan+rvv10 | 500 | Zr16O32 | 11.892 | 4 | −85376.67213 | 9.9581 14.1359 | −3.032 | 2.5469 |
| Our DFT code | r2scan+rvv10 | 500 | Zr16O32 | 11.892 | 4 | −85376.34205 | 10.0327 14.0810 | −0.423 | 3.4873 |
| Our DFT code | r2scan+rvv10 | 500 | Zr16O32 | 11.892 | 4 | −85377.03430 | 9.9469 14.0712 | −2.945 | 2.2408 |
| Our DFT code | r2scan+rvv10 | 500 | Zr16O32 | 11.892 | 4 | −85376.56136 | 9.9976 14.0165 | −2.792 | 2.6683 |
| Our DFT code | r2scan+rvv10 | 500 | Zr16O32 | 11.892 | 4 | −85375.35102 | 9.9872 14.0318 | −2.042 | 3.7628 |
| Our DFT code | r2scan+rvv10 | 500 | Zr16O32 | 11.892 | 4 | −85376.13190 | 10.0490 14.0851 | −1.359 | 3.4365 |
| Our DFT code | r2scan+rvv10 | 500 | Zr16O32 | 11.892 | 4 | −85375.50553 | 10.2363 13.9756 | 0.217 | 3.5533 |
